# Phonons of CsKZnCl4 in DFT: Cs6KTlZn6Au4Cl24

Calculated with VASP (r²SCAN+rVV10) and phonopy.

## The displacements

| Run | Atom | Displacement (Å) | Energy above the undisplaced cell (meV) | Restoring force over displacement (eV/Å²) | Electronic steps |
| --- | --- | --- | --- | --- | --- |
| 1 | Cl 1 | −0.0123 −0.0158 0.0000 | 0.48 | 2.393 | 13 |
| 2 | Cl 1 | −0.0123 0.0158 0.0000 | 0.89 | 5.229 | 11 |
| 3 | Cl 1 | 0.0000 0.0000 −0.0200 | 0.62 | 2.945 | 11 |
| 4 | Cl 3 | −0.0123 −0.0158 0.0000 | 0.32 | 2.108 | 11 |
| 5 | Cl 3 | −0.0123 0.0158 0.0000 | 0.46 | 2.088 | 11 |
| 6 | Cl 3 | 0.0000 0.0000 −0.0200 | 1.34 | 7.844 | 12 |
| 7 | Cl 5 | −0.0123 −0.0158 0.0000 | 0.99 | 5.906 | 11 |
| 8 | Cl 5 | −0.0123 0.0158 0.0000 | 0.36 | 1.908 | 11 |
| 9 | Cl 5 | 0.0000 0.0000 −0.0200 | 0.55 | 2.968 | 12 |
| 10 | Cl 17 | −0.0123 −0.0158 0.0000 | 1.59 | 7.028 | 11 |
| 11 | Cl 17 | −0.0123 0.0158 0.0000 | 0.90 | 5.266 | 11 |
| 12 | Cl 17 | 0.0000 0.0000 −0.0200 | 0.45 | 1.361 | 12 |
| 13 | K 33 | −0.0123 −0.0158 0.0000 | 0.31 | 1.544 | 11 |
| 14 | K 33 | −0.0123 0.0158 0.0000 | 0.31 | 1.476 | 12 |
| 15 | K 33 | 0.0000 0.0000 −0.0200 | 0.40 | 1.899 | 11 |
| 16 | Zn 41 | −0.0123 −0.0158 0.0000 | 1.72 | 7.817 | 12 |
| 17 | Zn 41 | −0.0123 0.0158 0.0000 | 2.08 | 10.082 | 12 |
| 18 | Zn 41 | 0.0000 0.0000 −0.0200 | 1.72 | 8.422 | 12 |
| 19 | Cs 49 | −0.0123 −0.0158 0.0000 | 0.49 | 2.017 | 11 |
| 20 | Cs 49 | −0.0123 0.0158 0.0000 | 0.35 | 1.939 | 12 |
| 21 | Cs 49 | 0.0000 0.0000 −0.0200 | 0.22 | 0.954 | 12 |
| 22 | Cl 1 | 0.0123 0.0158 0.0000 | 0.52 | 2.442 | 11 |
| 23 | Cl 1 | 0.0123 −0.0158 0.0000 | 1.19 | 5.031 | 11 |
| 24 | Cl 1 | 0.0000 0.0000 0.0200 | 0.59 | 2.930 | 10 |
| 25 | Cl 3 | 0.0123 0.0158 0.0000 | 0.57 | 2.180 | 12 |
| 26 | Cl 3 | 0.0123 −0.0158 0.0000 | 0.38 | 1.956 | 11 |
| 27 | Cl 3 | 0.0000 0.0000 0.0200 | 1.74 | 7.418 | 11 |
| 28 | Cl 5 | 0.0123 0.0158 0.0000 | 1.36 | 5.672 | 11 |
| 29 | Cl 5 | 0.0123 −0.0158 0.0000 | 0.42 | 1.857 | 11 |
| 30 | Cl 5 | 0.0000 0.0000 0.0200 | 0.68 | 2.955 | 11 |
| 31 | Cl 17 | 0.0123 0.0158 0.0000 | 1.35 | 7.448 | 12 |
| 32 | Cl 17 | 0.0123 −0.0158 0.0000 | 1.21 | 5.192 | 12 |
| 33 | Cl 17 | 0.0000 0.0000 0.0200 | 0.13 | 1.391 | 11 |
| 34 | K 33 | 0.0123 0.0158 0.0000 | 0.35 | 1.584 | 11 |
| 35 | K 33 | 0.0123 −0.0158 0.0000 | 0.30 | 1.441 | 11 |
| 36 | K 33 | 0.0000 0.0000 0.0200 | 0.40 | 1.983 | 12 |
| 37 | Zn 41 | 0.0123 0.0158 0.0000 | 1.48 | 8.231 | 11 |
| 38 | Zn 41 | 0.0123 −0.0158 0.0000 | 2.02 | 9.881 | 11 |
| 39 | Zn 41 | 0.0000 0.0000 0.0200 | 1.64 | 7.998 | 11 |
| 40 | Cs 49 | 0.0123 0.0158 0.0000 | 0.34 | 1.997 | 11 |
| 41 | Cs 49 | 0.0123 −0.0158 0.0000 | 0.46 | 1.927 | 11 |
| 42 | Cs 49 | 0.0000 0.0000 0.0200 | 0.19 | 0.973 | 12 |

## The run that the report quotes

```
DAV:   6    -0.638843602594E+03   -0.42956E-03   -0.94759E-03   912   0.137E+00    0.148E-01
DAV:   7    -0.638843493964E+03    0.10863E-03   -0.31954E-03   888   0.823E-01    0.633E-02
DAV:   8    -0.638843481368E+03    0.12596E-04   -0.53911E-04   872   0.276E-01    0.289E-02
DAV:   9    -0.638843481177E+03    0.19190E-06   -0.10741E-04   768   0.123E-01    0.181E-02
DAV:  10    -0.638843482497E+03   -0.13208E-05   -0.25947E-05   648   0.410E-02    0.758E-03
DAV:  11    -0.638843480179E+03    0.23183E-05   -0.68232E-06   512   0.468E-02    0.248E-03
DAV:  12    -0.638843479204E+03    0.97528E-06   -0.64397E-06   520   0.147E-02
   1 F= -.63884348E+03 E0= -.63884348E+03  d E =-.560102E-33
```

```
  FREE ENERGIE OF THE ION-ELECTRON SYSTEM (eV)
  ---------------------------------------------------
  free  energy   TOTEN  =      -638.84347920 eV

  energy  without entropy=     -638.84347920  energy(sigma->0) =     -638.84347920
 POSITION                                       TOTAL-FORCE (eV/Angst)
 -----------------------------------------------------------------------------------
     -1.78030     -0.32454    -10.21181        -0.001156      0.002397      0.004870
     -9.02520     -0.32454    -10.21181         0.001151      0.002849      0.007229
     -7.27008      5.33429    -11.11083        -0.003759     -0.001186     -0.003579
     -7.27008     -3.95061    -11.11083        -0.003670     -0.000936     -0.002945
    -12.66009      0.65209     -4.00136        -0.005364     -0.002082     -0.000511
     -5.41519      0.65209     -4.00136        -0.041909     -0.020959     -0.030069
     -3.64763     -0.69184     -1.09321        -0.003207      0.001354      0.007089
    -10.89253     -0.69184     -1.09321        -0.004059      0.001719      0.007106
     -9.07462      5.29454     -2.10066         0.003790     -0.001669     -0.000078
     -9.07462     -3.99036     -2.10066         0.003431     -0.002497     -0.000044
     -5.40275     -4.31792     -1.99224        -0.000860     -0.002629     -0.004190
     -5.40275      4.96699     -1.99224        -0.001568     -0.001988     -0.003590
     -9.08705      0.32454     -4.10978         0.044511     -0.014633     -0.024223
     -1.84215      0.32454     -4.10978         0.002607     -0.002872      0.003073
     -9.03764      3.99036     -8.20268        -0.001762     -0.000162     -0.001020
     -9.03764     -5.29454     -8.20268        -0.003534      0.001987     -0.000803
     -7.71809      2.19064     -0.90231        -0.001927      0.003480      0.010461
     -7.71809     -7.09426     -0.90231        -0.001834      0.001277      0.008760
    -11.34054      2.45181    -11.30174        -0.001849     -0.001993     -0.007320
     -4.09564      2.45181    -11.30174        -0.002565     -0.001635     -0.006895
     -5.46460     -4.96699     -8.09426         0.001138      0.002628     -0.004739
     -5.46460      4.31792     -8.09426        -0.000342      0.000924     -0.004757
     -7.21972     -8.59306     -7.19524         0.003665     -0.000977      0.003410
     -7.21972      0.69184     -7.19524         0.000391      0.039525     -0.093049
     -5.45216     -0.65209    -10.10339         0.001172      0.002090      0.003907
    -12.69707     -0.65209    -10.10339         0.003682      0.001953      0.000963
    -10.84217      3.95061     -5.00881         0.003620      0.002089     -0.006282
     -3.59727      3.95061     -5.00881         0.003847      0.002262     -0.006662
     -3.14926     -2.19064     -7.00433         0.001635     -0.001396      0.007250
    -10.39417     -2.19064     -7.00433         0.003170      0.000032      0.006812
     -6.77171     -2.45181     -5.19972         0.001544      0.000058     -0.013781
     -6.77171      6.83309     -5.19972         0.001872      0.001275     -0.008989
     -3.79092     -2.24116     -3.90075        -0.002010      0.001671      0.002038
    -11.03582     -2.24116     -3.90075         0.000761      0.001529      0.001426
    -10.69889      2.40129     -2.20127         0.001990     -0.002199     -0.002210
     -3.45398      2.40129     -2.20127        -0.000925     -0.002302     -0.002635
     -7.07644     -7.04374    -10.00278         0.000521      0.000518      0.000131
     -7.07644      2.24116    -10.00278         0.000831      0.003210     -0.005205
     -7.41337      6.88361     -8.30329        -0.000693      0.001225     -0.000859
     -7.41337     -2.40129     -8.30329        -0.001059     -0.006296     -0.005422
     -7.16607     -0.24389     -5.15500         0.005021     -0.004860      0.168817
     -7.16607      9.04101     -5.13500         0.005842      0.004648      0.002781
     -7.32373      4.39856     -0.96702        -0.006077      0.002346     -0.001694
     -7.32373     -4.88634     -0.96702        -0.006366      0.004103     -0.001678
     -3.54362     -4.39856     -7.06905         0.004493     -0.003847      0.001865
    -10.78852     -4.39856     -7.06905         0.006908     -0.005056      0.001836
    -10.94618      0.24389    -11.23702        -0.007864     -0.003689     -0.002542
     -3.70128      0.24389    -11.23702        -0.004145     -0.003585     -0.002883
     -7.22433     -1.11468     -1.19265         0.000804      0.006470     -0.006909
     -7.22433      8.17022     -1.19265         0.000805      0.004129      0.000597
     -3.60188     -3.52777    -11.01139         0.000872     -0.004035     -0.002174
    -10.84678     -3.52777    -11.01139         0.000641     -0.003816     -0.002246
     -7.26547      3.52777     -4.90937        -0.000465      0.003117      0.004106
     -7.26547     -5.75713     -4.90937        -0.000753      0.003207     -0.000613
    -10.88792      1.11468     -7.29467        -0.004912     -0.003610      0.003091
     -3.64302      1.11468     -7.29467         0.003923     -0.003164      0.002974
 -----------------------------------------------------------------------------------
    total drift:                                0.001952     -0.000910      0.001779
```

## Frequencies at the wave vectors that the supercell holds, in THz

(0.500, 0.500, 0.000): 1.06 1.06 1.08 1.08 1.13 1.13 1.21 1.21 1.41 1.41 1.47 1.47 1.62 1.62 1.71 1.71 1.90 1.90 1.94 1.94 2.00 2.00 2.02 2.02 2.07 2.07 2.14 2.14 2.25 2.25 2.33 2.33 2.50 2.50 2.54 2.54 2.82 2.82 2.90 2.90 2.97 2.97 3.06 3.06 3.28 3.28 3.28 3.28 3.50 3.50 3.59 3.59 3.70 3.70 3.75 3.75 3.85 3.85 3.95 3.95 4.15 4.15 4.23 4.23 4.46 4.46 4.47 4.47 8.49 8.49 8.60 8.60 8.77 8.77 8.81 8.81 8.97 8.97 9.14 9.14 9.42 9.42 9.56 9.56

Further known sources of error: the phonons' missing dipole–dipole term.
